# Powder patterns and thermal motion: ZnSb12O19, polymorph S153

DFT here is VASP in r²SCAN+rVV10.

The nominal charges in ZnSb12O19 are Zn +2, Sb +3 and O -2.

Conventional cell of polymorph S153 at 300 K, from DFT's static cell and the learned potential's expansion by zero-point and thermal motion together
| Space group | a (Å) | b | c | α (°) | β | γ |
| --- | --- | --- | --- | --- | --- | --- |
| P1 | 7.136 | 7.812 | 20.492 | 87.2 | 88.3 | 88.6 |

Its highest X-ray peaks from 2θ = 3.1° to 70°, simulated for a wavelength of 1.5406 Å and lines 0.12° wide, each given by the reflection that adds the most at its top, and how far the learned potential's own cell would shift that
| h k l | d (Å) | 2θ (°) | Peak's height (highest = 100) | Shift in 2θ (°) |
| --- | --- | --- | --- | --- |
| 0 2 −2 | 3.586 | 24.81 | 43 | 0.08 |
| 2 0 −2 | 3.337 | 26.69 | 40 | 0.04 |
| 2 1 1 | 3.254 | 27.39 | 74 | 0.02 |
| 0 2 4 | 3.177 | 28.06 | 100 | 0.00 |
| 1 1 −5 | 3.162 | 28.20 | 49 | 0.00 |
| 1 0 6 | 3.111 | 28.67 | 65 | −0.06 |

Mean square displacements in S153 at 300 K, in the learned potential (Å²)
| O | Zn | Sb |
| --- | --- | --- |
| 0.0209 | 0.0190 | 0.0148 |

Limits and warnings
Texture, absorption, anomalous scattering and diffuse scattering are left out.
In S153 41% of the rms force at 600 K isn't harmonic, so its values at that temperature and above are rough.
No separate long-range electric term is added to the phonons, so the splitting of longitudinal from transverse optical modes is missing at Γ and rough near it.


The expansion behind the warm cell proved to hang on the size of the strains used to find it, so that cell and its lines' angles
  are rough.